# Thermal conductivity of the lattice: Hg2Ge3Ru3Pb4F44, polymorph S349

The nominal charges in Hg2Ge3Ru3Pb4F44 are Hg +2, Ge +4, Ru +4, Pb +4 and F -1.

Thermal conductivity of the lattice of polymorph S349, from three-phonon and isotope scattering in the learned potential (phono3py, relaxation times, with the terms between branches)
| T (K) | Mean over directions (W/(m K)) | Share from coherence between branches |
| --- | --- | --- |
| 100 | 0.359 | 41% |
| 200 | 0.364 | 69% |
| 300 | 0.397 | 80% |
| 600 | 0.475 | 91% |
| 900 | 0.532 | 94% |

At 300 K, in W/(m K)
| Mean | Error bar | Along a | Along b | Along c | Mean with 30 nm grains |
| --- | --- | --- | --- | --- | --- |
| 0.40 | ±0.05 | 0.388 | 0.444 | 0.393 | 0.390 |

Sources of the error bar of S349, added in quadrature
| Source | Arithmetic | Change (W/(m K)) |
| --- | --- | --- |
| Mesh, carried on to an endless one | (0.397 − 0.375)/(∛(84/30) − 1) | 0.054 |
| Range of the constants | 0.375 − 0.375 | 0.000 |

Diffusivity κ/C and effusivity √(κC) of S349, from the mean conductivity and the harmonic heat capacity
| T (K) | κ (W/(m K)) | C (MJ/(m³ K)) | Diffusivity (mm²/s) | Effusivity (W √s/(m² K)) |
| --- | --- | --- | --- | --- |
| 100 | 0.359 | 1.27 | 0.283 | 680 |
| 300 | 0.397 | 2.34 | 0.170 | 960 |
| 600 | 0.475 | 2.70 | 0.176 | 1130 |

The modes of S349 at 300 K, with medians weighted by the heat carried as particles
| Median frequency (THz) | Speed (km/s) | Lifetime (ps) | Mean free path (nm) |
| --- | --- | --- | --- |
| 0.7 | 0.77 | 2.3 | 1.6 |

Anharmonicity of S349
| T (K) | Width ÷ frequency, capped at 100%, mean by heat capacity | Heat capacity in overdamped modes | Anharmonic share of the rms force |
| --- | --- | --- | --- |
| 100 | 2.6% | 0.0% | 22% |
| 300 | 6.2% | 0.0% | 40% |
| 600 | 11.6% | 0.0% | 57% |

Limits and warnings
The bar is the mean's alone, and covers the mesh and the range of the third-order constants, but those constants weren't tested against DFT for S349. It doesn't cover the harmonic supercell's size, four-phonon scattering, the shift of frequencies with temperature or defects, which may matter more.
The formula for the coherence counts beating within one layer, chain or molecular unit as flow, even where no force joins that unit to the next. So it can overstate the conductivity across weak bonds, and with it the mean, which the bar doesn't cover.
With the force constants interpolated between the supercell's own wave vectors, S349 has imaginary modes down to 0.06i THz, which are left out of any sum that meets them. At q = (−1/17, 1/17, 2/17) in the conventional cell's reciprocal axes, interpolation gives 0.06i THz, and a supercell that holds that wave vector gives 0.18 THz. So that mode is an artefact of the interpolation.
The potential has no spins, so magnetic order, its heat capacity and its coupling to the lattice are left out.
In S349 57% of the rms force at 600 K isn't harmonic, so its values at that temperature and above are rough.
For Hg in S349 47% of the rms force isn't harmonic at 300 K, so that element's motion is rough from there.
No separate long-range electric term is added to the phonons, so the splitting of longitudinal from transverse optical modes is missing at Γ and rough near it.
The values are for a perfect crystal, and assume that the phase survives at each temperature.

Wall time and hardware
The test of anharmonicity, the third-order constants and phono3py's three runs, in the learned potential, for S349 (56 atoms in the cell): 2,183 s on one H100 and 20 CPU cores, both shared with up to five other calculations.




